# A search for the full decomposition for F2-1: CrGaPRu3O9

Its self-consistent runs, the preliminary ones and those for corrections included. Energies and band edges depend on the cutoff and k-points, and different programs and functionals share no zero
| Program | Functional | Cutoff (eV) | Cell | Å³/atom | k-points | Energy (eV) | Pressure (GPa) | Largest force (eV/Å) |
| --- | --- | --- | --- | --- | --- | --- | --- | --- |
| VASP | r2scan+rvv10 (spin) | 500 | Cr4O6 | 9.773 | 13 | −125.14555 |  | 0.0436 |
| VASP | r2scan+rvv10 (spin) | 600 | Cr4O6 | 9.686 | 10 | −125.20748 | 0.102 | 0.0005 |
| VASP | r2scan+rvv10 | 500 | Cr4O6 | 9.686 | 13 | −117.00098 |  | 1.2994 |
| VASP | r2scan+rvv10 (spin) | 500 | Cr4O6 | 9.686 | 13 | −125.14691 |  | 0.0029 |
| VASP | r2scan+rvv10 (spin) | 500 | Cr4O6 | 9.686 | 13 | −125.13954 |  | 0.4577 |
| VASP | r2scan+rvv10 (spin) | 500 | Cr4O6 | 9.686 | 13 | −125.25606 |  | 0.2017 |
| VASP | r2scan+rvv10 (spin) | 500 | Cr4O6 | 9.686 | 13 | −125.39213 |  | 0.3998 |
| VASP | r2scan+rvv10 (spin) | 500 | Cr8O12 | 9.686 | 16 | −250.62409 |  | 0.5019 |
| VASP | r2scan+rvv10 (spin) | 600 | Cr4O6 | 9.569 | 10 | −125.51719 | 0.011 | 0.0075 |
| VASP | r2scan+rvv10 (spin) | 600 | Cr8O12 | 9.587 | 8 | −250.88161 | 0.012 | 0.0080 |
| VASP | r2scan+rvv10 (spin) | 500 | Ru2O4 | 10.396 | 15 | −80.16348 |  | 0.1386 |
| VASP | r2scan+rvv10 | 600 | Ru2O4 | 10.327 | 24 | −80.19025 | −0.016 | 0.0177 |
| VASP | r2scan+rvv10 (spin) | 500 | Ru2O4 | 10.327 | 33 | −80.16431 |  | 0.0301 |
| VASP | r2scan+rvv10 | 500 | Ru2O4 | 10.327 | 33 | −80.16432 |  | 0.0307 |
| VASP | r2scan+rvv10 (spin) | 500 | Ru2O4 | 10.327 | 33 | −80.23112 |  | 0.1119 |
| VASP | r2scan+rvv10 (spin) | 500 | Ru4O8 | 10.327 | 18 | −160.34612 |  | 0.3555 |
| VASP | r2scan+rvv10 (spin) | 500 | Ru4O8 | 10.327 | 32 | −160.32042 |  | 0.1981 |
| VASP | r2scan+rvv10 (spin) | 500 | Ru4O8 | 10.327 | 17 | −160.34829 |  | 0.3840 |
| VASP | r2scan+rvv10 (spin) | 600 | Ru4O8 | 10.333 | 13 | −160.41013 | 0.023 | 0.0025 |
| VASP | r2scan+rvv10 (spin) | 600 | Ru4O8 | 10.324 | 13 | −160.40812 | −0.027 | 0.0008 |
| VASP | r2scan+rvv10 (spin) | 600 | Ru2O4 | 10.422 | 24 | −80.24957 | 0.023 | 0.0257 |
| VASP | r2scan+rvv10 (spin) | 600 | Ru2O4 | 10.422 | 84 | −80.25477 | −0.007 | 0.0274 |
| VASP | r2scan+rvv10 (spin) | 500 | Ga3P3O12 | 12.837 | 7 | −170.63745 |  | 0.0996 |
| VASP | r2scan+rvv10 | 600 | Ga3P3O12 | 12.415 | 7 | −170.71620 | −0.030 | 0.0387 |
| VASP | r2scan+rvv10 | 600 | Ga3P3O12 | 12.415 | 17 | −170.71619 | −0.077 | 0.0384 |
| VASP | r2scan+rvv10 (spin) | 500 | Ga4Ru2 | 13.959 | 16 | −96.29777 |  | 0.0004 |
| VASP | r2scan+rvv10 | 600 | Ga4Ru2 | 13.881 | 16 | −96.32808 | 0.039 | 0.0017 |
| VASP | r2scan+rvv10 | 600 | Ga4Ru2 | 13.881 | 57 | −96.33901 | 0.015 | 0.0027 |
| VASP | r2scan+rvv10 | 600 | Ga4Ru2 | 13.881 | 51 | −96.33837 | 0.015 | 0.0028 |
| VASP | r2scan+rvv10 (spin) | 500 | P2Ru3 | 13.738 | 17 | −94.93942 |  | 0.3021 |
| VASP | r2scan+rvv10 | 600 | P2Ru3 | 13.672 | 24 | −95.06888 | −0.017 | 0.0046 |
| VASP | r2scan+rvv10 (spin) | 500 | P2Ru3 | 13.672 | 56 | −95.04220 |  | 0.0974 |
| VASP | r2scan+rvv10 | 500 | P2Ru3 | 13.672 | 56 | −95.04220 |  | 0.0981 |
| VASP | r2scan+rvv10 | 600 | P2Ru3 | 13.672 | 82 | −95.07055 | −0.069 | 0.0836 |
| VASP | r2scan+rvv10 (spin) | 500 | Cr1Ga1Ru2 | 13.279 | 10 | −77.97837 |  | 0.0000 |
| VASP | r2scan+rvv10 (spin) | 600 | Cr1Ga1Ru2 | 13.130 | 10 | −78.02093 | 0.108 | 0.0000 |
| VASP | r2scan+rvv10 | 500 | Cr1Ga1Ru2 | 13.130 | 22 | −77.52439 |  | 0.0000 |
| VASP | r2scan+rvv10 (spin) | 500 | Cr1Ga1Ru2 | 13.130 | 22 | −77.97626 |  | 0.0000 |
| VASP | r2scan+rvv10 (spin) | 500 | Cr2Ga2Ru4 | 13.130 | 32 | −155.97326 |  | 0.0000 |
| VASP | r2scan+rvv10 (spin) | 500 | Cr2Ga2Ru4 | 13.130 | 35 | −155.88639 |  | 0.0008 |
| VASP | r2scan+rvv10 (spin) | 500 | Cr1Ga1Ru2 | 13.130 | 29 | −77.96984 |  | 0.0000 |
| VASP | r2scan+rvv10 (spin) | 500 | Cr1Ga1Ru2 | 14.983 | 20 | −77.43627 |  | 0.0000 |
| VASP | r2scan+rvv10 (spin) | 500 | Cr2Ga2Ru4 | 14.983 | 32 | −154.81792 |  | 0.0000 |
| VASP | r2scan+rvv10 (spin) | 500 | Cr1Ga1Ru2 | 14.983 | 22 | −77.43666 |  | 0.0000 |
| VASP | r2scan+rvv10 (spin) | 600 | Cr2Ga2Ru4 | 13.130 | 60 | −156.04949 | −0.332 | 0.0000 |
| VASP | r2scan+rvv10 (spin) | 500 | Cr1Ga3Ru4 | 13.448 | 12 | −151.04103 |  | 0.1442 |
| VASP | r2scan+rvv10 (spin) | 600 | Cr1Ga3Ru4 | 13.330 | 12 | −151.11609 | 0.086 | 0.0093 |
| VASP | r2scan+rvv10 | 500 | Cr1Ga3Ru4 | 13.330 | 30 | −150.68106 |  | 0.7878 |
| VASP | r2scan+rvv10 (spin) | 500 | Cr1Ga3Ru4 | 13.330 | 30 | −151.03251 |  | 0.0397 |
| VASP | r2scan+rvv10 (spin) | 500 | Cr1Ga3Ru4 | 13.330 | 30 | −151.03252 |  | 0.0404 |
| VASP | r2scan+rvv10 (spin) | 500 | Cr2Ga6Ru8 | 13.330 | 36 | −302.04204 |  | 0.0140 |
| VASP | r2scan+rvv10 (spin) | 500 | Cr1Ga3Ru4 | 13.330 | 38 | −151.03836 |  | 0.0184 |
| VASP | r2scan+rvv10 (spin) | 500 | Cr2Ga6Ru8 | 13.330 | 24 | −302.00287 |  | 0.0364 |
| VASP | r2scan+rvv10 (spin) | 500 | Cr1Ga3Ru4 | 13.330 | 34 | −151.02483 |  | 0.0395 |
| VASP | r2scan+rvv10 (spin) | 500 | Cr2Ga6Ru8 | 13.330 | 46 | −302.01881 |  | 0.0243 |
| VASP | r2scan+rvv10 | 600 | Cr1Ga3Ru4 | 13.172 | 12 | −150.82492 | −0.098 | 0.0152 |
| VASP | r2scan+rvv10 (spin) | 600 | Cr1Ga3Ru4 | 13.330 | 60 | −151.09096 | 0.245 | 0.0433 |
| VASP | r2scan+rvv10 | 600 | Cr1Ga3Ru4 | 13.172 | 60 | −150.81204 | −0.063 | 0.0334 |
| VASP | r2scan+rvv10 (spin) | 500 | Cr6P3 | 12.386 | 12 | −128.93373 |  | 0.1729 |
| VASP | r2scan+rvv10 (spin) | 600 | Cr6P3 | 13.044 | 16 | −129.21175 | −0.019 | 0.0025 |
| VASP | r2scan+rvv10 (spin) | 600 | Cr6P3 | 12.955 | 16 | −129.19496 | −0.018 | 0.0015 |
| VASP | r2scan+rvv10 | 500 | Cr6P3 | 12.955 | 25 | −125.33796 |  | 0.0686 |
| VASP | r2scan+rvv10 (spin) | 500 | Cr6P3 | 12.955 | 25 | −129.07250 |  | 0.0091 |
| VASP | r2scan+rvv10 (spin) | 500 | Cr6P3 | 12.955 | 25 | −129.07249 |  | 0.0116 |
| VASP | r2scan+rvv10 (spin) | 500 | Cr6P3 | 12.955 | 45 | −128.34980 |  | 0.5308 |
| VASP | r2scan+rvv10 (spin) | 500 | Cr6P3 | 12.955 | 45 | −128.50633 |  | 0.8607 |
| VASP | r2scan+rvv10 (spin) | 500 | Cr12P6 | 12.955 | 19 | −256.29597 |  | 0.5964 |
| VASP | r2scan+rvv10 (spin) | 500 | Cr6P3 | 12.955 | 30 | −129.07506 |  | 0.0053 |
| VASP | r2scan+rvv10 (spin) | 500 | Cr6P3 | 14.784 | 25 | −126.40345 |  | 0.3601 |
| VASP | r2scan+rvv10 (spin) | 500 | Cr6P3 | 14.784 | 25 | −128.46717 |  | 0.0716 |
| VASP | r2scan+rvv10 (spin) | 500 | Cr6P3 | 14.784 | 45 | −127.71467 |  | 0.5593 |
| VASP | r2scan+rvv10 (spin) | 600 | Cr6P3 | 12.955 | 56 | −129.19624 | 0.508 | 0.0107 |
